# Raman spectra of a single crystal: RbXeF3, polymorph S11

The nominal charges in RbXeF3 are Rb +1, Xe +2 and F -1.

Settings, polymorph S11 of RbXeF3
Our DFT code, 500 eV, 0 K, no spin or spin–orbit coupling; structure and forces: r²SCAN+rVV10; field response: r²SCAN
error bars cover: the k-mesh, where a test is given; never the functional's error or temperature
not calculated: resonance, line widths, longitudinal lines

Strongest Raman line of a single crystal in each geometry, polymorph S11 of RbXeF3 (largest area = 100)
geometry  cm⁻¹   symmetry  area
xx        487.5  Ag        83.7
yy        487.5  Ag        100.0
zz        487.5  Ag        36.4
yz        149.6  Ag        37.9
xz        149.6  Ag        30.4
xy        487.5  Ag        45.2
error bar of the strongest areas, from the program's estimate: ± 1%
laser: 2.33 eV; gap on the k-mesh: 2.33 eV (direct 2.57 eV) in r²SCAN+rVV10, 2.33 eV in r²SCAN on the mesh of the field's run, 3.75 eV in HSE06 on its own mesh
